# Inelastic neutron scattering: Be2VBr8, polymorph S65

The nominal charges in Be2VBr8 are Be +2, V +4 and Br -1.

Inelastic neutron scattering of polymorph S65: peaks of a powder's coherent one-phonon spectrum at 20 K, from the learned potential's phonons, averaged over Q from 2 to 10 1/Å
A peak is a bin, 1.01 meV wide, that stands over three combined standard errors above the dip between it and any higher one. The search starts after the first bin that lies wholly above 0.1 THz, and at most the ten highest are listed.
| Energy (meV) | THz | S (fm² per meV and atom) | Standard error of S over ten batches of directions |
| --- | --- | --- | --- |
| 3.5 | 0.86 | 0.7336 | ±0.0215 |
| 9.6 | 2.33 | 0.3031 | ±0.0047 |
| 15.7 | 3.80 | 0.0812 | ±0.0035 |
| 24.8 | 6.00 | 0.0387 | ±0.0011 |
| 27.9 | 6.74 | 0.0400 | ±0.0006 |
| 45.1 | 10.90 | 0.0079 | ±0.0001 |
| 50.2 | 12.13 | 0.1890 | ±0.0079 |
| 66.4 | 16.05 | 0.1237 | ±0.0036 |
| 77.5 | 18.75 | 0.0335 | ±0.0022 |

Limits and warnings
The bars cover the sampling alone. Incoherent scattering, absorption, scattering by several phonons and the modes' widths are left out, as is which Q and E an instrument can reach.
In S65 46% of the rms force at 600 K isn't harmonic, so its values at that temperature and above are rough.
No separate long-range electric term is added to the phonons, so the splitting of longitudinal from transverse optical modes is missing at Γ and rough near it.
The potential has no spins, and magnetic scattering is left out.

Wall time and hardware
The phonons, the pair distributions and the neutron spectra together, in the learned potential, for S65 (22 atoms in the cell): 16 s on one H100 and 20 CPU cores, both shared with up to five other calculations.
